# A pull to the peak of the stress for S79: NaFeCuO2

Its self-consistent runs, the preliminary ones and those for corrections included. Energies and band edges depend on the program, functional, cutoff and k-points. A gap that is reported also takes in k-points off these meshes
| Program | Functional | Cutoff (eV) | Cell | Å³/atom | k-points | Energy (eV) | Band edges on its mesh (eV) | Pressure (GPa) | Largest force (eV/Å) |
| --- | --- | --- | --- | --- | --- | --- | --- | --- | --- |
| Our DFT code | r2scan+rvv10 (spin) | 500 | Na4Cu4Fe4O8 | 11.994 | 14 | −54963.13787 | 9.9703 10.4593 | 0.274 | 0.0434 |
| Our DFT code | r2scan+rvv10 (spin) | 500 | Na4Cu4Fe4O8 | 12.072 | 24 | −54963.14130 | 9.8009 10.4283 | 0.001 | 0.0015 |
| Our DFT code | r2scan+rvv10 (spin) | 500 | Na4Cu4Fe4O8 | 12.072 | 46 | −54963.14130 | 9.8690 10.3836 | 0.002 | 0.0014 |
| Our DFT code | r2scan+rvv10 (spin) | 500 | Na4Cu4Fe4O8 | 12.072 | 40 | −54963.14137 | 9.8344 10.4286 | 0.000 | 0.0015 |
| Our DFT code | r2scan+rvv10 (spin) | 500 | Na4Cu4Fe4O8 | 12.125 | 38 | −54963.13224 | 9.8259 10.3466 | −0.378 | 0.0016 |
| Our DFT code | r2scan+rvv10 (spin) | 500 | Na4Cu4Fe4O8 | 12.259 | 38 | −54963.11797 | 9.6556 10.2076 | −1.421 | 0.0004 |
| Our DFT code | r2scan+rvv10 (spin) | 500 | Na4Cu4Fe4O8 | 12.232 | 38 | −54963.12444 | 9.6806 10.2407 | −0.758 | 0.0016 |
| Our DFT code | r2scan+rvv10 (spin) | 500 | Na4Cu4Fe4O8 | 12.106 | 38 | −54963.13281 | 9.8537 10.3641 | −0.376 | 0.0022 |
| Our DFT code | r2scan+rvv10 (spin) | 500 | Na4Cu4Fe4O8 | 12.199 | 38 | −54963.01132 | 9.8196 10.3162 | −1.306 | 0.0017 |
| Our DFT code | r2scan+rvv10 (spin) | 500 | Na4Cu4Fe4O8 | 12.225 | 38 | −54963.01152 | 9.7838 10.2896 | −1.430 | 0.0014 |
| Our DFT code | r2scan+rvv10 (spin) | 500 | Na4Cu4Fe4O8 | 12.365 | 38 | −54962.66223 | 9.7146 10.2061 | −2.266 | 0.0023 |
| Our DFT code | r2scan+rvv10 (spin) | 500 | Na4Cu4Fe4O8 | 12.415 | 38 | −54962.66322 | 9.6503 10.1596 | −2.512 | 0.0032 |
| Our DFT code | r2scan+rvv10 (spin) | 500 | Na4Cu4Fe4O8 | 12.585 | 38 | −54962.16874 | 9.5412 10.0438 | −2.857 | 0.0076 |
| Our DFT code | r2scan+rvv10 (spin) | 500 | Na4Cu4Fe4O8 | 12.655 | 38 | −54962.17040 | 9.4533 9.9796 | −3.190 | 0.0048 |
| Our DFT code | r2scan+rvv10 (spin) | 500 | Na4Cu4Fe4O8 | 12.880 | 38 | −54961.62243 | 9.2628 9.7929 | −2.860 | 0.0023 |
| Our DFT code | r2scan+rvv10 (spin) | 500 | Na4Cu4Fe4O8 | 12.957 | 38 | −54961.62491 | 9.1722 9.7258 | −3.166 | 0.0062 |
| Our DFT code | r2scan+rvv10 (spin) | 500 | Na4Cu4Fe4O8 | 13.248 | 38 | −54961.14292 | 8.8745 9.4586 | −2.065 | 0.0023 |
| Our DFT code | r2scan+rvv10 (spin) | 500 | Na4Cu4Fe4O8 | 13.385 | 38 | −54961.15041 | 8.7525 9.3415 | −2.394 | 0.0030 |
| Our DFT code | r2scan+rvv10 (spin) | 500 | Na4Cu4Fe4O8 | 13.419 | 38 | −54961.15076 | 8.7242 9.3142 | −2.462 | 0.0044 |
| Our DFT code | r2scan+rvv10 (spin) | 500 | Na4Cu4Fe4O8 | 13.103 | 38 | −54961.37026 | 9.0224 9.5890 | −2.641 | 0.0075 |
| Our DFT code | r2scan+rvv10 (spin) | 500 | Na4Cu4Fe4O8 | 13.175 | 38 | −54961.37213 | 8.9408 9.5292 | −2.868 | 0.0058 |
| Our DFT code | r2scan+rvv10 (spin) | 500 | Na4Cu4Fe4O8 | 12.807 | 38 | −54961.89712 | 9.3109 9.8517 | −3.282 | 0.0095 |
| Our DFT code | r2scan+rvv10 (spin) | 500 | Na4Cu4Fe4O8 | 13.066 | 38 | −54961.49524 | 9.0507 9.6230 | −2.984 | 0.0054 |
